# A search for hops corrected by DFT for F1-1: Sc2SnI8

Its self-consistent runs
| Program | Functional | Cutoff (eV) | Cell | Å³/atom | k-points | Energy (eV) | Pressure (GPa) | Largest force (eV/Å) |
| --- | --- | --- | --- | --- | --- | --- | --- | --- |
| VASP | r2scan+rvv10 (charge +2) | 600 | Sc16Sn9I64 | 38.868 | 1 | −2104.64369 | −0.788 | 0.0891 |
| VASP | r2scan+rvv10 (charge +2) | 600 | Sc16Sn9I64 | 38.868 | 1 | −2103.42309 | −0.696 | 0.0978 |
| VASP | r2scan+rvv10 (charge +2) | 600 | Sc16Sn9I64 | 38.868 | 1 | −2103.41356 | −0.712 | 0.1049 |
| VASP | r2scan+rvv10 (charge +2) | 600 | Sc16Sn9I64 | 38.868 | 1 | −2103.48146 | −0.737 | 0.3318 |
| VASP | r2scan+rvv10 (charge +2) | 600 | Sc16Sn9I64 | 38.868 | 1 | −2103.53578 | −0.743 | 0.2086 |
| VASP | r2scan+rvv10 (charge +2) | 600 | Sc16Sn9I64 | 38.868 | 1 | −2103.56691 | −0.705 | 0.1675 |
| VASP | r2scan+rvv10 (charge +2) | 600 | Sc16Sn9I64 | 38.868 | 1 | −2102.73447 | −0.726 | 0.7314 |
| VASP | r2scan+rvv10 (charge +2) | 600 | Sc16Sn9I64 | 38.868 | 1 | −2102.93316 | −0.702 | 0.5579 |
| VASP | r2scan+rvv10 (charge +2) | 600 | Sc16Sn9I64 | 38.868 | 1 | −2103.06164 | −0.656 | 0.3273 |
| VASP | r2scan+rvv10 (charge +2) | 600 | Sc16Sn9I64 | 38.868 | 1 | −2103.15290 | −0.616 | 0.3086 |
| VASP | r2scan+rvv10 (charge +2) | 600 | Sc16Sn9I64 | 38.868 | 1 | −2103.22981 | −0.601 | 0.2594 |
| VASP | r2scan+rvv10 (charge +2) | 600 | Sc16Sn9I64 | 38.868 | 1 | −2103.29323 | −0.604 | 0.2411 |
| VASP | r2scan+rvv10 (charge +2) | 600 | Sc16Sn9I64 | 38.868 | 1 | −2103.30608 | −0.621 | 0.3295 |
| VASP | r2scan+rvv10 (charge +2) | 600 | Sc16Sn9I64 | 38.868 | 1 | −2103.13855 | −0.649 | 0.4429 |
| VASP | r2scan+rvv10 (charge +2) | 600 | Sc16Sn9I64 | 38.868 | 1 | −2103.29733 | −0.640 | 0.3702 |
| VASP | r2scan+rvv10 (charge +2) | 600 | Sc16Sn9I64 | 38.868 | 1 | −2103.40480 | −0.650 | 0.3240 |
| VASP | r2scan+rvv10 (charge +2) | 600 | Sc16Sn9I64 | 38.868 | 1 | −2103.45234 | −0.641 | 0.3468 |
